# Adsorption, meant for HSE06, for S4: NaZn2AsSe

Its self-consistent runs, the preliminary ones and those for corrections included. Energies and band edges depend on the cutoff and k-points, and different programs and functionals share no zero. A gap that is reported also takes in k-points off these meshes
| Program | Functional | Cutoff (eV) | Cell | Å³/atom | k-points | Energy (eV) | Band edges on its mesh (eV) | Pressure (GPa) | Largest force (eV/Å) |
| --- | --- | --- | --- | --- | --- | --- | --- | --- | --- |
| Our DFT code | r2scan+rvv10 | 500 | Na2Zn4As2Se2 | 21.062 | 14 | −36961.69300 | 7.4304 8.3139 | −0.041 | 0.0404 |
| Our DFT code | r2scan+rvv10 | 500 | Na2Zn4As2Se2 | 21.101 | 16 | −36961.71075 | 7.4407 8.2926 | 0.001 | 0.0009 |
| Our DFT code | r2scan+rvv10 | 500 | Na2Zn4As2Se2 | 21.101 | 38 | −36961.72103 | 7.4388 8.2923 | 0.004 | 0.0020 |
| Our DFT code | r2scan+rvv10 | 500 | Na2Zn4As2Se2 | 21.101 | 27 | −36961.72115 | 7.4387 8.2923 | 0.004 | 0.0020 |
| Our DFT code | r2scan+rvv10 | 500 | Na4As4Zn8Se4 | 42.613 | 12 | −73921.26716 | 2.6450 3.2890 | 0.136 | 0.0177 |
| Our DFT code | r2scan+rvv10 (spin) | 500 | Na8As8Zn16Se8H1 | 41.574 | 3 | −147857.05464 |  | −0.147 | 0.3481 |
| Our DFT code | r2scan+rvv10 (spin) | 500 | Na8As8Zn16Se8H1 | 41.574 | 4 | −147856.02047 |  | 0.510 | 0.3174 |
| Our DFT code | r2scan+rvv10 (spin) | 500 | Na8As8Zn16Se8H1 | 41.574 | 3 | −147857.04096 |  | −0.151 | 0.2786 |
| Our DFT code | r2scan+rvv10 (spin) | 500 | Na8As8Zn16Se8H1 | 41.574 | 4 | −147856.76946 |  | −0.145 | 0.1869 |
| Our DFT code | r2scan+rvv10 (spin) | 500 | Na8As8Zn16Se8H1 | 41.574 | 3 | −147856.00313 |  | 0.606 | 0.5013 |
| Our DFT code | r2scan+rvv10 | 500 | Na8As8Zn16Se8H1 | 41.574 | 4 | −147857.07902 |  | −0.156 | 0.3512 |
| Our DFT code | r2scan+rvv10 | 500 | Na8As8Zn16Se8H1 | 41.574 | 4 | −147857.09146 |  | −0.188 | 0.3091 |
| Our DFT code | r2scan+rvv10 | 500 | Na8As8Zn16Se8H1 | 41.574 | 4 | −147856.82431 |  | −0.176 | 0.1816 |
| Our DFT code | r2scan+rvv10 | 500 | Na8As8Zn16Se8H1 | 41.574 | 10 | −147857.76017 |  | −0.227 | 0.2920 |
| Our DFT code | r2scan+rvv10 | 500 | Na8As8Zn16Se8H1 | 41.574 | 10 | −147857.75221 |  | −0.194 | 0.3333 |
| Our DFT code | r2scan+rvv10 | 500 | Na8As8Zn16Se8 | 42.613 | 7 | −147842.56077 | 2.6440 3.2885 | 0.137 | 0.0175 |
| Our DFT code | r2scan+rvv10 | 500 | Na8As8Zn16Se8 | 42.613 | 4 | −147841.68884 | 2.6660 3.2968 | 0.200 | 0.0421 |
| Our DFT code | r2scan+rvv10 | 500 | Na8As8Zn16Se8 | 42.613 | 3 | −147841.68878 | 2.6641 3.2950 | 0.193 | 0.0421 |
| Our DFT code | r2scan+rvv10 | 500 | H2 | 975.000 | 1 | −31.80144 | −10.7585 0.1427 | 0.000 | 0.0074 |
